# Thermal expansion and heat capacity: Sr2CdSi6Pb3O18, polymorph S37

The nominal charges in Sr2CdSi6Pb3O18 are Sr +2, Cd +2, Si +4, Pb +2 and O -2.

Thermal expansion and heat capacity of polymorph S37, from harmonic phonons in the learned potential
| At 300 K | Value | Error bar | The bar covers |
| --- | --- | --- | --- |
| Volume expansion, first order (10⁻⁶/K) | 20.7 | ±1.3 | supercell, mesh and strain; the two theories |
| Volume expansion, quasi-harmonic over volume (10⁻⁶/K) | 19.4 | ±1.4 | the two theories; the fit's range |
| Grüneisen parameter, αBV/Cv | 0.49 | ±0.03 | supercell, mesh and strain; the two theories |
| Cp (J/(K mol of atoms)) | 17.41 | ±0.01 | supercell, mesh and strain; the expansion's bar |
| Vibrational entropy (J/(K mol of atoms)) | 19.93 | ±0.01 | supercell, mesh and strain |
| Static bulk modulus (GPa) | 48.4 | ±0.1 | supercell, mesh and strain |
| Bulk modulus, quasi-harmonic over volume (GPa) | 47.2 | ±0.8 | the fit's range |
| Cp (J/(g K)) | 0.382 | ±0.001 | supercell, mesh and strain; the expansion's bar |
| Debye temperature of the hot limit, from the mean square frequency (K) | 996 | not calculated | nothing |

Linear expansion of S37 at 300 K, to first order (10⁻⁶/K)
| Run | Along a | Along b | Along c | Least principal value | Middle | Greatest |
| --- | --- | --- | --- | --- | --- | --- |
| Main | 6.2 | −0.8 | 6.2 | −11.3 | 6.7 | 25.2 |
| Repeated with other settings | 6.2 | −0.1 | 6.3 | −11.3 | 6.7 | 25.7 |

Against temperature
| T (K) | Volume expansion, first order (10⁻⁶/K) | Volume expansion, quasi-harmonic over volume (10⁻⁶/K) | Cp, first order (J/(g K)) | Bulk modulus, quasi-harmonic over volume (GPa) |
| --- | --- | --- | --- | --- |
| 100 | 13.0 | 12.7 | 0.176 | 47.7 |
| 200 | 18.3 | 17.4 | 0.303 | 47.4 |
| 300 | 20.7 | 19.4 | 0.382 | 47.2 |
| 400 | 22.1 | 20.4 | 0.434 | 47.1 |
| 600 | 23.6 | 21.0 | 0.490 | 46.9 |
| 900 | 24.5 | 20.4 | 0.525 | 47.0 |

Sources of the error bar on the first-order volume expansion of S37, added in quadrature
| Source | Arithmetic | Change (10⁻⁶/K) |
| --- | --- | --- |
| supercell, mesh and strain | 21.15 − 20.68 | 0.47 |
| the two theories | 19.42 − 20.68 | −1.26 |

Limits and warnings
No bar covers anharmonicity beyond the quasi-harmonic level or the functional's error.
For Pb in S37 44% of the rms force isn't harmonic at 600 K, so that element's motion is rough from there.
No separate long-range electric term is added to the phonons, so the splitting of longitudinal from transverse optical modes is missing at Γ and rough near it.
Values above room temperature assume that the phase survives.

Wall time and hardware
The relaxation and the phonons at rest, under strain and at each volume, with their tests, in the learned potential, for S37 (60 atoms in the cell): 211 s on one H100 and 20 CPU cores, both shared with up to five other calculations.
